# HSE06 in a strained film for F3-1: Zn5SbSe4SCl3

Its self-consistent runs, the preliminary ones and those for corrections included. Energies and band edges depend on the cutoff and k-points, and different programs and functionals share no zero. A gap that is reported also takes in k-points off these meshes
| Program | Functional | Cutoff (eV) | Cell | Å³/atom | k-points | Energy (eV) | Band edges on its mesh (eV) | Pressure (GPa) | Largest force (eV/Å) |
| --- | --- | --- | --- | --- | --- | --- | --- | --- | --- |
| Our DFT code | r2scan+rvv10 | 500 | Zn5Sb1Se4S1Cl3 | 24.535 | 39 | −49193.58162 | 5.1734 7.0939 | −0.042 | 0.0011 |
| Our DFT code | r2scan+rvv10 | 500 | Zn5Sb1Se4S1Cl3 | 24.782 | 39 | −49193.57364 | 5.0281 6.9717 | −0.379 | 0.0017 |
| Our DFT code | r2scan+rvv10 | 500 | Zn5Sb1Se4S1Cl3 | 24.782 | 39 | −49193.57828 | 5.0417 6.9609 | −0.231 | 0.0010 |
| Our DFT code | r2scan+rvv10 | 500 | Zn5Sb1Se4S1Cl3 | 24.782 | 39 | −49193.57089 | 5.0519 6.8967 | −0.430 | 0.0020 |
| Our DFT code | r2scan+rvv10 | 500 | Zn5Sb1Se4S1Cl3 | 24.535 | 39 | −49193.57984 | 5.1666 7.0824 | −0.035 | 0.0021 |
| Our DFT code | r2scan+rvv10 | 500 | Zn5Sb1Se4S1Cl3 | 24.415 | 39 | −49193.57848 | 5.2433 7.1852 | 0.225 | 0.0010 |
| Our DFT code | r2scan+rvv10 | 500 | Zn5Sb1Se4S1Cl3 | 24.656 | 39 | −49193.57604 | 5.1078 7.0030 | −0.305 | 0.0015 |
| Our DFT code | r2scan+rvv10 | 500 | Zn5Sb1Se4S1Cl3 | 24.409 | 39 | −49193.57849 | 5.2465 7.1884 | 0.231 | 0.0011 |
| Our DFT code | r2scan+rvv10 | 500 | Zn5Sb1Se4S1Cl3 | 24.663 | 39 | −49193.57603 | 5.1045 6.9998 | −0.310 | 0.0015 |
| Our DFT code | hse06 | 500 | Zn5Sb1Se4S1Cl3 | 24.535 | 12 | −49120.57647 | 4.8503 7.3519 |  |  |
| Our DFT code | r2scan+rvv10 | 500 | Zn5Sb1Se4S1Cl3 | 24.409 | 12 | −49193.57776 | 5.2227 7.2560 |  |  |
| Our DFT code | r2scan+rvv10 | 500 | Zn5Sb1Se4S1Cl3 | 24.535 | 12 | −49193.58087 | 5.1408 7.1621 |  |  |
| Our DFT code | r2scan+rvv10 | 500 | Zn5Sb1Se4S1Cl3 | 24.663 | 12 | −49193.57528 | 5.0613 7.0687 |  |  |
| Our DFT code | hse06 | 500 | Zn5Sb1Se4S1Cl3 | 24.409 | 12 | −49120.55497 | 4.9248 7.4403 |  |  |
| Our DFT code | hse06 | 500 | Zn5Sb1Se4S1Cl3 | 24.535 | 12 | −49120.57675 | 4.8454 7.3469 |  |  |
| Our DFT code | hse06 | 500 | Zn5Sb1Se4S1Cl3 | 24.663 | 12 | −49120.58992 | 4.7997 7.2538 |  |  |
